# A search for the first reaction for S1: CsNa5O3

Its self-consistent runs, the preliminary ones and those for corrections included. Energies and band edges depend on the cutoff and k-points, and different programs and functionals share no zero
| Program | Functional | Cutoff (eV) | Cell | Å³/atom | k-points | Energy (eV) | Pressure (GPa) | Largest force (eV/Å) |
| --- | --- | --- | --- | --- | --- | --- | --- | --- |
| VASP | r2scan+rvv10 (spin) | 500 | Cs2O1 | 33.024 | 8 | −61.83987 |  | 0.0412 |
| VASP | r2scan+rvv10 | 600 | Cs2O1 | 32.076 | 8 | −61.83168 | 0.018 | 0.0028 |
| VASP | r2scan+rvv10 | 600 | Cs2O1 | 32.076 | 28 | −61.84299 | −0.006 | 0.0063 |
| VASP | r2scan+rvv10 (spin) | 500 | Na2O1 | 13.767 | 10 | −16.54426 |  | 0.0000 |
| VASP | r2scan+rvv10 | 600 | Na2O1 | 13.576 | 8 | −16.54384 | −0.017 | 0.0000 |
| VASP | r2scan+rvv10 | 600 | Na2O1 | 13.576 | 29 | −16.54560 | 0.182 | 0.0000 |
| VASP | r2scan+rvv10 | 600 | O1H2 | 650.000 | 1 | −15.06425 | −0.002 | 0.0013 |
| VASP | r2scan+rvv10 | 600 | O1H2 | 650.000 | 1 | −15.06427 | −0.002 | 0.0012 |
| VASP | r2scan+rvv10 (spin) | 500 | H24O12 | 7.553 | 6 | −189.25167 |  | 0.1471 |
| VASP | r2scan+rvv10 | 600 | H24O12 | 7.623 | 6 | −189.36414 | 0.038 | 0.0126 |
| VASP | r2scan+rvv10 | 600 | H24O12 | 7.623 | 16 | −189.36403 | −0.232 | 0.0126 |
| VASP | r2scan+rvv10 (spin) | 500 | H24O12 | 7.799 | 6 | −189.14530 |  | 0.1302 |
| VASP | r2scan+rvv10 | 600 | H24O12 | 7.701 | 6 | −189.29033 | 0.054 | 0.0072 |
| VASP | r2scan+rvv10 | 600 | H24O12 | 7.701 | 18 | −189.29000 | −0.189 | 0.0077 |
| VASP | r2scan+rvv10 (spin) | 500 | H8O4 | 6.227 | 12 | −63.04217 |  | 0.1829 |
| VASP | r2scan+rvv10 | 600 | H8O4 | 6.065 | 12 | −63.09342 | 0.128 | 0.0228 |
| VASP | r2scan+rvv10 | 600 | H8O4 | 6.065 | 40 | −63.09322 | −0.156 | 0.0229 |
| VASP | r2scan+rvv10 (spin) | 500 | Cs2H2O2 | 18.378 | 17 | −79.61157 |  | 0.0591 |
| VASP | r2scan+rvv10 | 600 | Cs2H2O2 | 17.826 | 12 | −79.62543 | 0.049 | 0.0355 |
| VASP | r2scan+rvv10 | 600 | Cs2H2O2 | 17.826 | 42 | −79.62619 | 0.015 | 0.0340 |
